# The filling of voids for F1-1: LiInAgAuI6

Its self-consistent runs, the preliminary ones and those for corrections included. Energies and band edges depend on the cutoff and k-points, and different programs and functionals share no zero
| Program | Functional | Cutoff (eV) | Cell | Å³/atom | k-points | Energy (eV) | Pressure (GPa) | Largest force (eV/Å) |
| --- | --- | --- | --- | --- | --- | --- | --- | --- |
| VASP | r2scan+rvv10 (spin) | 500 | Li2Ag2Au2In2I12 | 37.026 | 5 | −492.52537 |  | 0.0213 |
| VASP | r2scan+rvv10 | 600 | Li2Ag2Au2In2I12 | 37.072 | 4 | −492.59835 | 0.067 | 0.0243 |
| VASP | r2scan+rvv10 (spin) | 500 | Li2Ag2Au2In2I12H1 | 35.700 | 5 | −494.50492 |  | 0.4462 |
| VASP | r2scan+rvv10 (spin) | 600 | Li2Ag2Au2In2I12H1 | 36.123 | 5 | −494.76033 | −0.028 | 0.0247 |
| VASP | r2scan+rvv10 (spin) | 600 | Li2Ag2Au2In2I12H1 | 36.123 | 28 | −494.76428 | −0.036 | 0.0249 |
| VASP | r2scan+rvv10 (spin) | 500 | Li2Ag2Au2In2I12H1 | 35.445 | 5 | −494.54907 |  | 0.3985 |
| VASP | r2scan+rvv10 (spin) | 600 | Li2Ag2Au2In2I12H1 | 35.782 | 5 | −494.72695 | −0.022 | 0.0349 |
| VASP | r2scan+rvv10 (spin) | 600 | Li2Ag2Au2In2I12H1 | 35.782 | 28 | −494.72972 | −0.035 | 0.0353 |
| VASP | r2scan+rvv10 (spin) | 500 | Li2Ag2Au2In2I12H1 | 36.123 | 7 | −494.68724 |  | 0.0310 |
| VASP | r2scan+rvv10 (spin) | 600 | Li2Ag2Au2In2I12H1 | 35.949 | 7 | −494.77281 | −0.000 | 0.0187 |
| VASP | r2scan+rvv10 (spin) | 600 | Li2Ag2Au2In2I12H1 | 35.949 | 28 | −494.77359 | −0.010 | 0.0175 |
| VASP | r2scan+rvv10 | 500 | Li2Ag2Au2In2I12H1 | 35.949 | 7 | −494.65339 |  | 0.0887 |
| VASP | r2scan+rvv10 (spin) | 500 | Li2Ag2Au2In2I12H1 | 35.949 | 7 | −494.69878 |  | 0.0211 |
| VASP | r2scan+rvv10 (spin) | 600 | Li2Ag2Au2In2I12H1 | 35.981 | 16 | −494.77451 | −0.015 | 0.0089 |
| VASP | r2scan+rvv10 | 600 | Li2Ag2Au2In2I12H1 | 35.843 | 7 | −494.74319 | −0.006 | 0.0184 |
| VASP | r2scan+rvv10 | 600 | Li2Ag2Au2In2I12H1 | 35.852 | 16 | −494.74345 | −0.005 | 0.0124 |
| VASP | r2scan+rvv10 | 600 | Li2Ag2Au2In2I12H1 | 35.873 | 38 | −494.74489 | −0.012 | 0.0131 |
| VASP | r2scan+rvv10 (spin) | 500 | H2 | 11.780 | 30 | −6.81535 |  | 0.0908 |
| VASP | r2scan+rvv10 | 600 | H2 | 12.342 | 18 | −6.82594 | −0.005 | 0.0026 |
| VASP | r2scan+rvv10 | 600 | H2 | 92.853 | 18 | −6.81724 | 0.263 | 0.1970 |
| VASP | r2scan+rvv10 | 600 | H2 | 9.977 | 6 | −6.82717 | 0.030 | 0.0176 |
| VASP | r2scan+rvv10 | 600 | H2 | 13.197 | 22 | −6.82567 | −0.000 | 0.0004 |
| VASP | r2scan+rvv10 | 600 | H2 | 12.290 | 18 | −6.82590 | 0.002 | 0.0013 |
| VASP | r2scan+rvv10 | 600 | H2 | 12.290 | 75 | −6.82583 | −0.182 | 0.0013 |
| VASP | r2scan+rvv10 (spin) | 500 | Li1I1 | 26.575 | 10 | −31.13830 |  | 0.0000 |
| VASP | r2scan+rvv10 | 600 | Li1I1 | 26.802 | 8 | −31.13117 | −0.007 | 0.0000 |
| VASP | r2scan+rvv10 | 600 | Li1I1 | 26.802 | 20 | −31.14551 | −0.154 | 0.0000 |
| VASP | r2scan+rvv10 (spin) | 500 | Au2Ag2I8 | 33.120 | 6 | −332.74737 |  | 0.1972 |
| VASP | r2scan+rvv10 | 600 | Au2Ag2I8 | 33.364 | 6 | −332.82670 | 0.016 | 0.0103 |
| VASP | r2scan+rvv10 | 600 | Au2Ag2I8 | 33.364 | 26 | −332.74585 | 0.071 | 0.0742 |
| VASP | r2scan+rvv10 (spin) | 500 | Au2Ag2I8 | 33.364 | 14 | −332.69211 |  | 0.0684 |
| VASP | r2scan+rvv10 | 500 | Au2Ag2I8 | 33.364 | 14 | −332.69211 |  | 0.0691 |
| VASP | r2scan+rvv10 (spin) | 500 | Au2Ag2I8 | 33.364 | 14 | −332.69211 |  | 0.0688 |
| VASP | r2scan+rvv10 (spin) | 500 | Au2Ag2I8 | 33.364 | 14 | −332.69211 |  | 0.0687 |
| VASP | r2scan+rvv10 | 600 | Au2Ag2I8 | 33.364 | 42 | −332.74704 | 0.070 | 0.0721 |
| VASP | r2scan+rvv10 (spin) | 500 | In1Ag1I4 | 42.815 | 5 | −141.28781 |  | 0.0257 |
| VASP | r2scan+rvv10 | 600 | In1Ag1I4 | 40.975 | 5 | −141.33024 | −0.001 | 0.0044 |
| VASP | r2scan+rvv10 | 600 | In1Ag1I4 | 40.975 | 14 | −141.37982 | −0.116 | 0.0291 |
| VASP | r2scan+rvv10 (spin) | 500 | Li4In4I16 | 40.375 | 4 | −515.31622 |  | 0.0679 |
| VASP | r2scan+rvv10 | 600 | Li4In4I16 | 38.089 | 3 | −515.47320 | 0.016 | 0.0076 |
| VASP | r2scan+rvv10 | 600 | Li4In4I16 | 38.089 | 11 | −515.50469 | −0.021 | 0.0137 |
| VASP | r2scan+rvv10 (spin) | 600 | Li2Ag2Au2In2I12H1 | 35.981 | 16 | −494.77450 | −0.023 | 0.0097 |
